# A molecule's splitting by DFT for F1-1: CoRe6Au

Its self-consistent runs, the preliminary ones and those for corrections included. Energies and band edges depend on the cutoff and k-points, and different programs and functionals share no zero. A gap that is reported also takes in k-points off these meshes
| Program | Functional | Cutoff (eV) | Cell | Å³/atom | k-points | Energy (eV) | Band edges on its mesh (eV) | Pressure (GPa) | Largest force (eV/Å) |
| --- | --- | --- | --- | --- | --- | --- | --- | --- | --- |
| Our DFT code | r2scan | 500 | Re12Co2Au2 | 14.180 | 16 | −167158.72642 |  | 2.413 | 0.0565 |
| Our DFT code | r2scan | 500 | Re12Co2Au2 | 14.286 | 42 | −167158.78756 |  | 0.018 | 0.0060 |
| Our DFT code | r2scan | 500 | Re12Co2Au2 | 14.286 | 80 | −167158.78205 |  | 0.053 | 0.0338 |
| Our DFT code | r2scan | 500 | Au2Re12Co2 | 33.729 | 20 | −167151.96943 |  | −1.978 | 0.0169 |
| Our DFT code | r2scan | 500 | N2 | 975.000 | 1 | −769.62402 | −10.6330 −1.5166 | 0.000 | 0.0027 |
| Our DFT code | r2scan | 500 | Au4Re24Co4N2 | 31.745 | 10 | −335072.90764 |  | −1.467 | 0.9777 |
| Our DFT code | r2scan | 500 | Au4Re24Co4 | 33.729 | 7 | −334303.96517 |  | −1.988 | 0.0489 |
| Our DFT code | r2scan | 500 | Au4Re24Co4N2 | 31.745 | 10 | −335072.11661 |  | −1.982 | 0.7417 |
| Our DFT code | r2scan | 500 | Au4Re24Co4N2 | 31.745 | 10 | −335072.97681 |  | −1.046 | 0.4786 |
| Our DFT code | r2scan | 500 | Au4Re24Co4N2 | 31.745 | 10 | −335072.95063 |  | −1.069 | 0.5472 |
| Our DFT code | r2scan | 500 | Au4Re24Co4N2 | 31.745 | 10 | −335073.00702 |  | −1.194 | 0.1383 |
| Our DFT code | r2scan | 500 | Au4Re24Co4N2 | 31.745 | 10 | −335073.00779 |  | −1.159 | 0.1313 |
| Our DFT code | r2scan | 500 | Au4Re24Co4N2 | 31.745 | 10 | −335073.01131 |  | −1.174 | 0.1307 |
| Our DFT code | r2scan | 500 | Au4Re24Co4N2 | 31.745 | 10 | −335073.13056 |  | −1.000 | 1.2266 |
| Our DFT code | r2scan | 500 | Au4Re24Co4N2 | 31.745 | 10 | −335073.60862 |  | −2.048 | 1.0222 |
| Our DFT code | r2scan | 500 | Au4Re24Co4N2 | 31.745 | 10 | −335073.60807 |  | −2.035 | 0.8267 |
| Our DFT code | r2scan | 500 | Au4Re24Co4N2 | 31.745 | 10 | −335073.62172 |  | −2.060 | 0.2967 |
| Our DFT code | r2scan | 500 | Au4Re24Co4N2 | 31.745 | 10 | −335073.70867 |  | −2.215 | 0.3303 |
| Our DFT code | r2scan | 500 | Au4Re24Co4N2 | 31.745 | 10 | −335073.91961 |  | −2.531 | 0.5345 |
| Our DFT code | r2scan | 500 | Au4Re24Co4N2 | 31.745 | 10 | −335074.10514 |  | −2.244 | 1.0630 |
| Our DFT code | r2scan | 500 | Au4Re24Co4N2 | 31.745 | 10 | −335074.09878 |  | −1.903 | 0.7481 |
| Our DFT code | r2scan | 500 | Au4Re24Co4N2 | 31.745 | 10 | −335074.04640 |  | −1.921 | 0.6165 |
| Our DFT code | r2scan | 500 | Au4Re24Co4N2 | 31.745 | 10 | −335073.94456 |  | −1.838 | 0.9951 |
| Our DFT code | r2scan | 500 | Au4Re24Co4N2 | 31.745 | 10 | −335073.71193 |  | −1.637 | 0.5992 |
| Our DFT code | r2scan | 500 | Au4Re24Co4N2 | 31.745 | 10 | −335073.36585 |  | −1.685 | 0.8172 |
| Our DFT code | r2scan | 500 | Au4Re24Co4N2 | 31.745 | 10 | −335073.10133 |  | −2.057 | 0.7380 |
| Our DFT code | r2scan | 500 | Au4Re24Co4N2 | 31.745 | 10 | −335073.45149 |  | −1.792 | 0.7178 |
| Our DFT code | r2scan | 500 | Au4Re24Co4N2 | 31.745 | 10 | −335073.78759 |  | −1.641 | 0.6845 |
| Our DFT code | r2scan | 500 | Au4Re24Co4N2 | 31.745 | 7 | −335074.10716 |  | −1.916 | 0.7295 |
| Our DFT code | r2scan | 500 | Au4Re24Co4N2 | 31.745 | 7 | −335073.47059 |  | −1.730 | 0.7428 |
| Our DFT code | r2scan | 500 | Au4Re24Co4N2 | 31.745 | 7 | −335073.60633 |  | −1.974 | 0.3151 |
| Our DFT code | r2scan | 500 | Au4Re24Co4N2 | 31.745 | 10 | −335073.57984 |  | −1.971 | 0.3246 |
| Our DFT code | r2scan | 500 | Au4Re24Co4N2 | 31.745 | 7 | −335074.16837 |  | −1.918 | 0.0749 |
| Our DFT code | r2scan | 500 | Au4Re24Co4N2 | 31.745 | 10 | −335073.60126 |  | −0.461 | 0.1879 |
| Our DFT code | r2scan | 500 | Au4Re24Co4N2 | 31.745 | 20 | −335073.00202 |  | −1.166 | 0.1521 |
| Our DFT code | r2scan | 500 | Au4Re24Co4 | 33.729 | 13 | −334303.90399 |  | −1.963 | 0.0158 |
| Our DFT code | r2scan | 500 | Au4Re24Co4N2 | 31.745 | 13 | −335074.12081 |  | −1.900 | 0.0717 |
| Our DFT code | r2scan | 500 | Au4Re24Co4N2 | 31.745 | 20 | −335073.58272 |  | −0.449 | 0.1901 |
